# The study of a defect in HSE06 for F3-1: Th4Sc2Pd2O13

Its self-consistent runs, the preliminary ones and those for corrections included. Energies and band edges depend on the cutoff and k-points, and different programs and functionals share no zero. A gap that is reported also takes in k-points off these meshes
| Program | Functional | Cutoff (eV) | Cell | Å³/atom | k-points | Energy (eV) | Band edges on its mesh (eV) | Pressure (GPa) | Largest force (eV/Å) |
| --- | --- | --- | --- | --- | --- | --- | --- | --- | --- |
| Our DFT code | r2scan+rvv10 | 500 | Pd2Sc2Th4O13 | 13.325 | 13 | −78636.52968 | 11.8212 14.1625 | −0.327 | 0.0289 |
| Our DFT code | r2scan+rvv10 | 500 | Pd2Sc2Th4O13 | 13.300 | 13 | −78636.53035 | 11.8496 14.1938 | 0.004 | 0.0067 |
| Our DFT code | r2scan+rvv10 | 500 | Pd2Sc2Th4O13 | 13.300 | 48 | −78636.53029 | 11.8522 14.2078 | 0.005 | 0.0067 |
| Our DFT code | r2scan (the frozen core as stored) | 500 | Pd2Sc2Th4O13 | 13.300 | 13 | −78658.52163 | 11.8709 14.2231 | 1.612 | 0.0256 |
| Our DFT code | r2scan (the frozen core as stored) | 500 | Pd2Sc2Th4O13 | 13.300 | 48 | −78658.52157 | 11.8734 14.2369 | 1.612 | 0.0255 |
| Our DFT code | r2scan (the frozen core as stored) | 500 | Pd2Sc2Th4O13 | 13.300 | 48 | −78658.52157 | 11.8734 14.2369 |  |  |
| Our DFT code | hse06 (the frozen core as stored) | 500 | Pd2Sc2Th4O13 | 13.300 | 13 | −78574.09326 | 10.9983 14.8355 |  |  |
| Our DFT code | r2scan (the frozen core as stored) | 500 | Pd2Sc2Th4O13 | 13.300 | 29 | −78658.52154 | 11.8734 14.2231 | 1.612 | 0.0255 |
| VASP | r2scan | 420 | Pd2Sc2Th4O13 | 13.300 | 29 | −510.71359 |  | −0.294 | 0.0772 |
| VASP | r2scan+rvv10 | 420 | Pd2Sc2Th4O13 | 13.300 | 29 | −506.63007 |  | −1.646 | 0.0944 |
| Our DFT code | r2scan | 500 | Pd2Sc2Th4O13 | 13.300 | 13 | −78658.51847 | 11.8705 14.2233 | 1.605 | 0.0227 |
| Our DFT code | r2scan | 500 | Pd2Sc2Th4O13 | 13.300 | 48 | −78658.51842 | 11.8730 14.2372 | 1.605 | 0.0226 |
| Our DFT code | r2scan | 500 | Pd2Sc2Th4O13 | 13.300 | 13 | −78658.51847 | 11.8705 14.2233 |  |  |
| Our DFT code | r2scan | 500 | Pd2Sc2Th4O13 | 13.300 | 25 | −78658.51835 | 11.8730 14.2233 |  |  |

Its other runs
| Program | Run | Functional | Cutoff or basis | Atoms | k-mesh | Charge | Energy (eV) | Levels round the gap (eV) |
| --- | --- | --- | --- | --- | --- | --- | --- | --- |
| VASP | supercell | pbesol | 300 eV | 63 | one point |  | −573.04359 | 5.451 5.460 7.566 7.667 |
| VASP | supercell | pbesol | 300 eV | 63 | one point | -1 | −563.66122 | 5.259 5.380 7.393 7.487 |
| VASP | supercell | pbesol | 300 eV | 63 | one point | -1 | −563.79836 | 5.259 5.357 7.378 7.477 |
| VASP | supercell | pbesol | 300 eV | 63 | one point | +1 | −574.25396 | 5.113 5.122 5.147 7.300 |
| VASP | supercell | pbesol | 300 eV | 63 | one point | +1 | −574.25236 | 5.110 5.120 5.145 7.300 |
| VASP | supercell | pbesol | 300 eV | 63 | one point | +1 | −572.91469 | 5.255 5.285 7.314 7.379 |
| VASP | supercell | pbesol | 300 eV | 63 | one point | -1 | −563.79792 | 5.263 5.353 7.381 7.480 |
| VASP | supercell | pbesol | 300 eV | 63 | one point |  | −569.11025 | 5.184 5.204 7.330 7.447; 5.234 5.257 5.292 7.361 |
| VASP | supercell | pbesol | 300 eV | 63 | one point |  | −565.80544 | 5.303 6.785 7.372 7.441; 5.381 5.421 7.363 7.404 |
| VASP | supercell | pbesol | 300 eV | 63 | one point |  | −569.10877 | 5.182 5.200 7.327 7.445; 5.233 5.257 5.284 7.359 |
| VASP | supercell | r2scan+rvv10 | 420 eV | 63 | one point |  | −1519.85089 | 5.048 5.058 7.514 7.620 |
| VASP | supercell | r2scan+rvv10 | 420 eV | 63 | one point | -1 | −1458.86627 | 4.854 4.949 7.322 7.425 |
| VASP | supercell | r2scan+rvv10 | 420 eV | 63 | one point | +1 | −1467.39569 | 4.848 4.920 7.253 7.324 |
| VASP | supercell | r2scan+rvv10 | 420 eV | 63 | one point |  | −1463.83106 | 4.852 4.872 7.226 7.382; 4.885 4.906 4.957 7.292 |
| VASP | supercell distorted for a carrier | pbesol | 300 eV | 63 | one point | -1 | −563.52892 | 5.464 5.768 7.361 7.491 |
| VASP | supercell distorted for a carrier | pbesol | 300 eV | 63 | one point | -1 | −563.52376 | 5.587 5.888 7.348 7.428 |
| VASP | supercell distorted for a carrier | pbesol | 300 eV | 63 | one point | -1 | −563.46794 | 5.626 5.936 7.349 7.427 |
| VASP | supercell distorted for a carrier | pbesol | 300 eV | 63 | one point | -1 | −563.47319 | 5.626 5.932 7.344 7.422 |
| VASP | supercell distorted for a carrier | pbesol | 300 eV | 63 | one point | -1 | −563.49163 | 5.608 5.915 7.348 7.426 |
| VASP | supercell distorted for a carrier | r2scan+rvv10 | 420 eV | 63 | one point | -1 | −1458.55501 | 5.274 5.554 7.297 7.380 |
| VASP | supercell distorted for a carrier | r2scan+rvv10 | 420 eV | 63 | one point | -1 | −1458.56794 | 5.125 5.423 7.305 7.431 |
| VASP | supercell | pbesol | 300 eV | 63 | one point | -1 | −563.79889 | 5.259 5.358 7.378 7.476 |
| VASP | supercell | pbesol | 300 eV | 63 | one point | -1 | −563.79889 | 5.261 5.354 7.379 7.479 |
| VASP | supercell | pbesol | 300 eV | 63 | one point |  | −573.04252 | 5.448 5.458 7.562 7.665 |
| VASP | supercell | hse06 | 420 eV | 63 | one point | +1 | −665.56326 | 3.990 4.040 7.892 7.957 |
| VASP | supercell | hse06 | 420 eV | 63 | one point |  | −666.25337 | 4.165 4.180 8.152 8.251 |
| VASP | supercell | hse06 | 420 eV | 63 | one point | -1 | −656.77963 | 3.970 4.071 7.951 8.050 |
| VASP | supercell | hse06 | 420 eV | 63 | one point |  | −661.37920 | 3.992 4.021 7.789 8.010; 3.998 4.024 5.066 7.903 |
